# Powder patterns and thermal motion: BaMgZnCd2O5, polymorph S67

DFT here is VASP in r²SCAN+rVV10.

The nominal charges in BaMgZnCd2O5 are Ba +2, Mg +2, Zn +2, Cd +2 and O -2.

Conventional cell of polymorph S67 at 300 K, from DFT's static cell and the learned potential's expansion by zero-point and thermal motion together
| Space group | a (Å) | b | c | α (°) | β | γ |
| --- | --- | --- | --- | --- | --- | --- |
| Pm | 3.503 | 4.483 | 52.640 | 90.0 | 90.0 | 90.0 |

Its highest X-ray peaks from 2θ = 3.1° to 70°, simulated for a wavelength of 1.5406 Å and lines 0.12° wide, each given by the reflection that adds the most at its top, and how far the learned potential's own cell would shift that
| h k l | d (Å) | 2θ (°) | Peak's height (highest = 100) | Shift in 2θ (°) |
| --- | --- | --- | --- | --- |
| 0 0 3 | 17.547 | 5.03 | 100 | 0.01 |
| 0 1 15 | 2.763 | 32.37 | 78 | 0.02 |
| 1 1 2 | 2.745 | 32.59 | 31 | 0.11 |
| 1 0 −13 | 2.649 | 33.81 | 55 | 0.12 |
| 0 2 0 | 2.242 | 40.20 | 44 | 0.00 |
| 1 2 −13 | 1.711 | 53.51 | 22 | 0.09 |

Mean square displacements in S67 at 300 K, in the learned potential (Å²)
| O | Mg | Zn | Cd | Ba |
| --- | --- | --- | --- | --- |
| 0.0075 | 0.0064 | 0.0068 | 0.0061 | 0.0074 |

Limits and warnings
Texture, absorption, anomalous scattering and diffuse scattering are left out.
Neutrons are strongly absorbed by natural Cd, and that absorption is left out.
With the force constants interpolated between the supercell's own wave vectors, S67 has imaginary modes down to 0.56i THz, which are left out of any sum that meets them. At Γ, where nothing is interpolated, the lowest is 0.56i THz. So the structure may distort when cold, and values that hang on the lowest modes are unsure.
In S67 44% of the rms force at 600 K isn't harmonic, so its values at that temperature and above are rough.
No separate long-range electric term is added to the phonons, so the splitting of longitudinal from transverse optical modes is missing at Γ and rough near it.
